# The melt: density, structure, diffusion and viscosity: Np4P3Cl7, polymorph S2

The nominal charges in Np4P3Cl7 are Np +4, P -3 and Cl -1.

Molten Np4P3Cl7 at zero pressure in the learned potential PET-OMat (126 atoms, classical nuclei, 10 ps for the density and 25 ps for the rest); ± is from blocks of the runs, and the density's is doubled for their correlation; the potential learned PBE and PBE+U, without spin–orbit coupling
T (K)  density (g/cm³)  viscosity (mPa s)
1240   3.796 ± 0.109    1.91 ± 0.47

Each run's volume; one that boiled, drifted steadily by over 6%, or is hotter than one that swelled is left out of the other blocks
T (K)  over the crystal's at rest  drift in the run (%)  kept
1080   1.06 ± 0.04                 -8.1                  no
1240   1.25 ± 0.04                 -3.8                  yes
1390   1.27 ± 0.06                 12.3                  no

Diffusion in the melt (10⁻⁵ cm²/s), not corrected for the small box, which lowers it; ± is from resampling the atoms
element  1240 K
P        0.97 ± 0.20
Cl       3.29 ± 0.38
Np       1.29 ± 0.23

First neighbours in the melt at 1240 K, to the nearest bin of 0.05 Å, for pairs with a first shell or a smoothed g(r) of 1.5 or more; a shell is doubtful if g(r) has an earlier minimum, if it ends within 0.3 Å of the range gathered, or if a hotter run lacks it or has its peak over 0.2 Å away
pair   peak (Å)  its g  counted to (Å)  second round the first  first round the second  shell
P–P    2.18      11.0   2.80            1.15                    1.15                    clear
P–Cl   3.58      2.0    4.75            5.30                    2.27                    clear
P–Np   2.83      10.6   4.05            4.37                    3.28                    clear
Cl–Cl  3.62      2.1                                                                    not counted: its tallest peak, with no clear end
Cl–Np  2.68      5.5    3.85            2.20                    3.84                    clear
Np–Np  4.08      3.0                                                                    not counted: its tallest peak, with no clear end

Bonds between elements that were given negative nominal charges; the crystal has some too, so those needn't be its real valences
T (K)            pair  within (Å)  in the box
crystal at rest  P–P   2.45        18.0
1240             P–P   2.45        12.7

Wall time and hardware
Molecular dynamics (the melt) in PET-OMat, 126 atoms, 44250 configurations: 6025 s on 16 CPU cores
